# Phonons of KTaO3 in DFT: K4TaNbVSbO12

Calculated with VASP (r²SCAN+rVV10) and phonopy.

## The displacements

| Run | Atom | Displacement (Å) | Energy above the undisplaced cell (meV) | Restoring force over displacement (eV/Å²) | Electronic steps |
| --- | --- | --- | --- | --- | --- |
| 1 | O 1 | 0.0000 0.0115 0.0163 | 2.92 | 16.010 | 10 |
| 2 | O 1 | 0.0100 0.0058 −0.0163 | 0.98 | 6.365 | 10 |
| 3 | K 49 | 0.0000 0.0115 0.0163 | 0.81 | 4.938 | 10 |
| 4 | Ta 65 | 0.0000 0.0115 0.0163 | 5.37 | 27.981 | 10 |
| 5 | O 1 | 0.0000 −0.0115 −0.0163 | 2.99 | 16.028 | 10 |
| 6 | O 1 | −0.0100 −0.0058 0.0163 | 1.06 | 6.314 | 10 |
| 7 | K 49 | 0.0000 −0.0115 −0.0163 | 0.67 | 4.927 | 10 |
| 8 | Ta 65 | 0.0000 −0.0115 −0.0163 | 5.32 | 27.999 | 10 |

## The run that the report quotes

```
DAV:   4    -0.145786489918E+04    0.58106E-02   -0.23475E-02  7704   0.608E-01    0.739E-01
DAV:   5    -0.145786493215E+04   -0.32975E-04   -0.16835E-03  7176   0.118E-01    0.442E-01
DAV:   6    -0.145786487440E+04    0.57757E-04   -0.33125E-04  7984   0.439E-02    0.887E-02
DAV:   7    -0.145786485490E+04    0.19501E-04   -0.29165E-05  5768   0.183E-02    0.318E-02
DAV:   8    -0.145786482976E+04    0.25134E-04   -0.84966E-06  4216   0.116E-02    0.470E-02
DAV:   9    -0.145786483675E+04   -0.69931E-05   -0.18635E-06  3440   0.836E-03    0.765E-03
DAV:  10    -0.145786483753E+04   -0.77132E-06   -0.82202E-07  3392   0.429E-03
   1 F= -.14578648E+04 E0= -.14578648E+04  d E =-.286493E-12
```

```
  FREE ENERGIE OF THE ION-ELECTRON SYSTEM (eV)
  ---------------------------------------------------
  free  energy   TOTEN  =     -1457.86483753 eV

  energy  without entropy=    -1457.86483753  energy(sigma->0) =    -1457.86483753
 POSITION                                       TOTAL-FORCE (eV/Angst)
 -----------------------------------------------------------------------------------
      4.22317      2.43825     -3.46730        -0.011480     -0.028843     -0.042781
      7.03873      4.06381     -1.16856        -0.003510     -0.025057     -0.036578
      4.22317      2.43825     10.32515         0.028568      0.018638      0.024496
      7.03873      4.06381     12.62390         0.027995      0.018277      0.024658
      7.03873      0.81268      8.02641        -0.028556     -0.010068     -0.015502
      4.22317      5.68938      1.13018         0.017068      0.025782      0.034611
      7.03873      7.31494      3.42892         0.016512      0.025504      0.034798
      4.22317     -0.81288      5.72767        -0.028216     -0.009776     -0.015673
      4.22317      5.68937      8.02641         0.004628      0.006185     -0.002479
      7.03873      0.81269      1.13018         0.005234     -0.002926      0.004149
      9.85429      2.43825      3.42892         0.004663     -0.003253      0.004187
      1.40761      4.06381      5.72767         0.005147      0.006593     -0.002583
      1.40761      0.81269      1.13018         0.002793     -0.001013      0.004715
      4.22317      2.43825      3.42892         0.002339     -0.001297      0.004896
      7.03873      4.06381      5.72767         0.002774      0.006525     -0.000587
      9.85429      5.68937      8.02641         0.002349      0.006234     -0.000386
      5.63112      4.87688     -3.46730         0.000000     -0.028250     -0.029844
      2.81556      3.25132      8.02641         0.010661      0.031989     -0.013253
      5.63112      4.87688     10.32515         0.000000     -0.002250      0.004248
      8.44667      0.00019      3.42892         0.010755     -0.029632      0.030368
      8.44667      3.25132      8.02641        -0.010661      0.031989     -0.013253
      5.63112      8.12801      1.13018         0.000000      0.000477      0.008180
      2.81556      0.00019      3.42892        -0.010755     -0.029632      0.030368
      5.63112      1.62575      5.72767         0.000000     -0.006960     -0.002503
      5.63112      1.62576     -1.16856         0.000000     -0.025240     -0.031546
      8.44667      3.25132      1.13018         0.010703     -0.030167      0.030138
      5.63112      1.62575     12.62390         0.000000     -0.001701      0.004497
      2.81556      6.50244      5.72767         0.010769      0.031513     -0.013430
      2.81556      3.25132      1.13018        -0.010703     -0.030167      0.030138
      5.63112      4.87688      3.42892         0.000000      0.001090      0.008316
      8.44667      6.50244      5.72767        -0.010769      0.031513     -0.013430
      5.63112     -1.62537      8.02641         0.000000     -0.006507     -0.002219
      7.03906      2.43825     -3.46730         0.011480     -0.028843     -0.042781
      4.22350      0.81268      8.02641         0.028556     -0.010068     -0.015502
      7.03906      2.43825     10.32515        -0.028568      0.018638      0.024496
      4.22350      7.31494      3.42892        -0.016512      0.025504      0.034798
      4.22350      4.06381     -1.16856         0.003510     -0.025057     -0.036578
      7.03906      5.68938      1.13018        -0.017068      0.025782      0.034611
      4.22350      4.06381     12.62390        -0.027995      0.018277      0.024658
      7.03906     -0.81288      5.72767         0.028216     -0.009776     -0.015673
      7.03906      5.68937      8.02641        -0.004628      0.006185     -0.002479
      9.85462      0.81269      1.13018        -0.002793     -0.001013      0.004715
      1.40795      2.43825      3.42892        -0.004663     -0.003253      0.004187
      4.22350      4.06381      5.72767        -0.002774      0.006525     -0.000587
      4.22350      0.81269      1.13018        -0.005234     -0.002926      0.004149
      7.03906      2.43825      3.42892        -0.002339     -0.001297      0.004896
      9.85462      4.06381      5.72767        -0.005147      0.006593     -0.002583
      1.40795      5.68937      8.02641        -0.002349      0.006234     -0.000386
      5.63112      3.25113     -5.76406         0.000000      0.007587     -0.036511
      2.81556      1.62556      5.72965        -0.000171      0.008581      0.009413
      5.63112      3.25113      8.02839         0.000000     -0.004048     -0.002104
      8.44667      4.87669     10.32714         0.000179     -0.003031     -0.007134
      8.44667      1.62556      5.72965         0.000171      0.008581      0.009413
      5.63112      6.50225     -1.16658         0.000000     -0.032927     -0.005496
      2.81556      4.87669     10.32714        -0.000179     -0.003031     -0.007134
      5.63112     -0.00000      3.43091         0.000000      0.002041     -0.006168
      5.63112      6.50225      5.72965         0.000000     -0.033402     -0.006345
      8.44667      1.62556     -1.16658        -0.000284      0.008922      0.008406
      5.63112     -0.00000     10.32714         0.000000      0.002661     -0.006312
      2.81556      4.87669      3.43091         0.000133     -0.003279     -0.007599
      2.81556      1.62556     -1.16658         0.000284      0.008922      0.008406
      5.63112      3.25113      1.13217         0.000000      0.008313     -0.035922
      8.44667      4.87669      3.43091        -0.000133     -0.003279     -0.007599
      5.63112      3.25112     14.92462         0.000000     -0.002126     -0.001028
      5.63112      3.23958     -2.33215         0.000000      0.323341      0.456380
      2.81556      1.62556      9.17790        -0.118366     -0.064583     -0.092398
      5.63112      3.25113     11.47664         0.000000     -0.028513     -0.040964
      8.44667      4.87669     13.77538        -0.119278     -0.064929     -0.092747
      8.44667      1.62556      9.17790         0.118366     -0.064583     -0.092398
      5.63112      6.50225      2.28167         0.000000     -0.046982     -0.067072
      2.81556      4.87669     13.77538         0.119278     -0.064929     -0.092747
      5.63112     -0.00000      6.87915         0.000000      0.039478      0.055155
      5.63112      6.50225      9.17790         0.000000      0.004134      0.004225
      8.44667      1.62556      2.28167        -0.005869      0.042814     -0.031731
      5.63112     -0.00000     13.77538         0.000000      0.003513      0.004675
      2.81556      4.87669      6.87915        -0.005820     -0.043587      0.029392
      2.81556      1.62556      2.28167         0.005869      0.042814     -0.031731
      5.63112      3.25113      4.58041         0.000000     -0.003032     -0.005127
      8.44667      4.87669      6.87915         0.005820     -0.043587      0.029392
      5.63112      3.25112     18.37287         0.000000     -0.002929     -0.005248
 -----------------------------------------------------------------------------------
    total drift:                                0.000000     -0.000412     -0.059095
```

## Frequencies at the wave vectors that the supercell holds, in THz

(0.000, 0.500, 0.000): 1.82 1.82 5.21 5.21 5.87 5.87 6.00 6.46 8.74 10.17 10.20 12.95 15.55 15.56 25.83

(0.500, 0.000, 0.500): 1.82 4.76 4.77 4.81 5.24 7.41 7.45 10.18 10.19 10.78 10.79 13.64 14.35 17.94 27.33

(−0.250, −0.250, −0.250): 4.18 4.18 4.80 6.11 6.11 6.55 6.84 7.15 7.15 11.27 11.27 13.04 17.01 17.01 26.72

(−0.250, −0.250, 0.250): 4.18 4.19 4.80 6.08 6.11 6.55 6.82 7.15 7.17 11.26 11.28 13.06 17.01 17.01 26.72

(0.500, 0.500, 0.500): 4.57 4.57 4.61 5.62 5.64 5.64 7.97 7.97 7.97 13.12 13.13 13.13 17.06 17.06 28.35

Further known sources of error: the mesh of k-points or wave vectors; the phonons' missing dipole–dipole term.
